# Adsorption by DFT for S1: LiGaPdI4

Its self-consistent runs, the preliminary ones and those for corrections included. Energies and band edges depend on the cutoff and k-points, and different programs and functionals share no zero. A gap that is reported also takes in k-points off these meshes
| Program | Functional | Cutoff (eV) | Cell | Å³/atom | k-points | Energy (eV) | Band edges on its mesh (eV) | Pressure (GPa) | Largest force (eV/Å) |
| --- | --- | --- | --- | --- | --- | --- | --- | --- | --- |
| Our DFT code | r2scan+rvv10 | 500 | Li4Pd4Ga4I16 | 30.768 | 6 | −164347.24447 | 6.2511 7.0514 | −0.312 | 0.0392 |
| Our DFT code | r2scan+rvv10 | 500 | Li4Pd4Ga4I16 | 30.325 | 9 | −164347.26432 | 6.4394 7.2242 | −0.001 | 0.0010 |
| Our DFT code | r2scan+rvv10 | 500 | Li4Pd4Ga4I16 | 30.325 | 15 | −164347.26448 | 6.4394 7.2242 | −0.001 | 0.0010 |
| Our DFT code | r2scan+rvv10 | 500 | Li4Pd4Ga4I16 | 30.325 | 12 | −164347.26441 | 6.4394 7.2242 | −0.001 | 0.0011 |
| Our DFT code | r2scan+rvv10 | 500 | Li4I16Ga4Pd4 | 81.848 | 4 | −164344.73972 | −1.0486 −0.1051 | −0.005 | 0.0143 |
| Our DFT code | r2scan+rvv10 | 500 | Li4I16Ga4Pd4O1 | 79.025 | 4 | −164911.05413 | −0.9834 −0.0306 | 0.060 | 0.3317 |
| Our DFT code | r2scan+rvv10 (spin) | 500 | Li4I16Ga4Pd4O1 | 79.025 | 4 | −164911.05413 | −0.9833 −0.0305 | 0.060 | 0.3316 |
| Our DFT code | r2scan+rvv10 | 500 | Li4I16Ga4Pd4O1 | 79.025 | 4 | −164910.57700 | −0.9998 −0.0396 | 0.042 | 0.3217 |
| Our DFT code | r2scan+rvv10 (spin) | 500 | Li4I16Ga4Pd4O1 | 79.025 | 4 | −164910.57700 | −0.9998 −0.0396 | 0.042 | 0.3217 |
| Our DFT code | r2scan+rvv10 | 500 | Li4I16Ga4Pd4O1 | 79.025 | 4 | −164910.20480 | −1.0975 −0.1716 | 0.042 | 0.3197 |
| Our DFT code | r2scan+rvv10 (spin) | 500 | Li4I16Ga4Pd4O1 | 79.025 | 4 | −164910.20480 | −1.0974 −0.1715 | 0.042 | 0.3197 |
| Our DFT code | r2scan+rvv10 | 500 | Li4I16Ga4Pd4O1 | 79.025 | 4 | −164910.19858 | −0.9996 −0.1638 | 0.017 | 0.2384 |
| Our DFT code | r2scan+rvv10 (spin) | 500 | Li4I16Ga4Pd4O1 | 79.025 | 4 | −164910.19858 | −0.9995 −0.1638 | 0.017 | 0.2384 |
| Our DFT code | r2scan+rvv10 | 500 | Li4I16Ga4Pd4O1 | 79.025 | 4 | −164911.05771 | −0.9943 −0.0385 | 0.069 | 0.3235 |
| Our DFT code | r2scan+rvv10 | 500 | Li4I16Ga4Pd4O1 | 79.025 | 4 | −164910.58158 | −0.9980 −0.0357 | 0.064 | 0.3263 |
| Our DFT code | r2scan+rvv10 | 500 | Li4I16Ga4Pd4O1 | 79.025 | 4 | −164910.19989 | −1.0740 −0.1470 | 0.043 | 0.3891 |
| Our DFT code | r2scan+rvv10 | 500 | Li4I16Ga4Pd4O1 | 79.025 | 4 | −164910.20909 | −0.9763 −0.1268 | 0.037 | 0.1413 |
| Our DFT code | r2scan+rvv10 | 500 | Li4I16Ga4Pd4O1 | 79.025 | 7 | −164911.11000 | −0.9932 −0.0377 | 0.058 | 0.3229 |
| Our DFT code | r2scan+rvv10 | 500 | Li4I16Ga4Pd4 | 81.848 | 6 | −164344.73146 | −1.0485 −0.1048 | −0.004 | 0.0141 |
| Our DFT code | r2scan+rvv10 | 500 | Li4I16Ga4Pd4 | 81.848 | 4 | −164344.68738 | −1.0556 −0.1123 | 0.005 | 0.0339 |
| Our DFT code | r2scan+rvv10 | 500 | Li4I16Ga4Pd4 | 81.848 | 4 | −164344.68835 | −1.0482 −0.1051 | 0.006 | 0.0225 |
| Our DFT code | r2scan+rvv10 (spin) | 500 | O1 | 1950.000 | 1 | −562.78598 | −7.8104 −5.3758 | 0.000 | 0.0000 |
| Our DFT code | r2scan+rvv10 (spin) | 500 | Li4I16Ga4Pd4O1H1 | 76.391 | 4 | −164926.78528 |  | 0.001 | 0.2709 |
| Our DFT code | r2scan+rvv10 (spin) | 500 | Li4I16Ga4Pd4O1H1 | 76.391 | 4 | −164926.85807 | −1.1159 −1.0392 | −0.032 | 0.2018 |
| Our DFT code | r2scan+rvv10 (spin) | 500 | Li4I16Ga4Pd4O1H1 | 76.391 | 4 | −164928.15585 |  | −0.053 | 0.5027 |
| Our DFT code | r2scan+rvv10 (spin) | 500 | Li4I16Ga4Pd4O1H1 | 76.391 | 4 | −164928.17954 |  | −0.089 | 0.4593 |
| Our DFT code | r2scan+rvv10 (spin) | 500 | Li4I16Ga4Pd4O1H1 | 76.391 | 7 | −164926.89468 | −1.1105 −1.0413 | −0.041 | 0.2066 |
| Our DFT code | r2scan+rvv10 | 500 | Li4I16Ga4Pd4 | 81.848 | 4 | −164344.68847 | −1.0475 −0.1052 | 0.009 | 0.0250 |
| Our DFT code | r2scan+rvv10 | 500 | O1H2 | 650.000 | 1 | −599.93122 | −7.5152 −0.2824 | −0.000 | 0.0027 |
| Our DFT code | r2scan+rvv10 | 500 | H2 | 975.000 | 1 | −31.80139 | −10.7587 0.1264 | 0.000 | 0.0089 |

Further known sources of error: the slab's atoms that were held still.
